# A pull to the peak of the stress for S2: RbXeF3

Its self-consistent runs, the preliminary ones and those for corrections included. Energies and band edges depend on the cutoff and k-points, and different programs and functionals share no zero. A gap that is reported also takes in k-points off these meshes
| Program | Functional | Cutoff (eV) | Cell | Å³/atom | k-points | Energy (eV) | Band edges on its mesh (eV) | Pressure (GPa) | Largest force (eV/Å) |
| --- | --- | --- | --- | --- | --- | --- | --- | --- | --- |
| Our DFT code | r2scan+rvv10 | 500 | Rb4Xe4F12 | 20.529 | 12 | −44460.21457 | 2.6886 4.5331 | −0.001 | 0.0013 |
| Our DFT code | r2scan+rvv10 | 500 | Rb4Xe4F12 | 20.529 | 27 | −44460.21471 | 2.6886 4.5272 | −0.002 | 0.0013 |
| Our DFT code | r2scan+rvv10 | 500 | Rb4Xe4F12 | 20.619 | 15 | −44460.21170 | 2.6642 4.4888 | −0.034 | 0.0018 |
| Our DFT code | r2scan+rvv10 | 500 | Rb4Xe4F12 | 20.855 | 15 | −44460.20649 | 2.5786 4.3950 | −0.308 | 0.0005 |
| Our DFT code | r2scan+rvv10 | 500 | Rb4Xe4F12 | 20.791 | 15 | −44460.20670 | 2.5944 4.3850 | −0.282 | 0.0018 |
| Our DFT code | r2scan+rvv10 | 500 | Rb4Xe4F12 | 20.647 | 15 | −44460.21189 | 2.6523 4.4727 | −0.076 | 0.0007 |
| Our DFT code | r2scan+rvv10 | 500 | Rb4Xe4F12 | 20.989 | 15 | −44460.17166 | 2.5578 4.2942 | −0.247 | 0.0009 |
| Our DFT code | r2scan+rvv10 | 500 | Rb4Xe4F12 | 21.014 | 15 | −44460.17173 | 2.5487 4.2868 | −0.270 | 0.0018 |
| Our DFT code | r2scan+rvv10 | 500 | Rb4Xe4F12 | 21.017 | 15 | −44460.17173 | 2.5471 4.2838 | −0.280 | 0.0009 |
| Our DFT code | r2scan+rvv10 | 500 | Rb4Xe4F12 | 21.015 | 15 | −44460.17174 | 2.5482 4.2855 | −0.274 | 0.0004 |
| Our DFT code | r2scan+rvv10 | 500 | Rb4Xe4F12 | 21.486 | 15 | −44460.05458 | 2.4284 4.0328 | −0.433 | 0.0008 |
| Our DFT code | r2scan+rvv10 | 500 | Rb4Xe4F12 | 21.546 | 15 | −44460.05496 | 2.4075 4.0125 | −0.490 | 0.0007 |
| Our DFT code | r2scan+rvv10 | 500 | Rb4Xe4F12 | 22.059 | 15 | −44459.88209 | 2.2838 3.7425 | −0.589 | 0.0019 |
| Our DFT code | r2scan+rvv10 | 500 | Rb4Xe4F12 | 22.123 | 15 | −44459.88253 | 2.2608 3.7227 | −0.641 | 0.0009 |
| Our DFT code | r2scan+rvv10 | 500 | Rb4Xe4F12 | 22.135 | 15 | −44459.88254 | 2.2566 3.7183 | −0.654 | 0.0006 |
| Our DFT code | r2scan+rvv10 | 500 | Rb4Xe4F12 | 22.709 | 15 | −44459.67088 | 2.1062 3.4578 | −0.698 | 0.0016 |
| Our DFT code | r2scan+rvv10 | 500 | Rb4Xe4F12 | 22.778 | 15 | −44459.67144 | 2.0796 3.4367 | −0.751 | 0.0008 |
| Our DFT code | r2scan+rvv10 | 500 | Rb4Xe4F12 | 23.412 | 15 | −44459.44491 | 1.8132 3.2391 | −0.563 | 0.0013 |
| Our DFT code | r2scan+rvv10 | 500 | Rb4Xe4F12 | 23.635 | 15 | −44459.44931 | 1.7009 3.1975 | −0.627 | 0.0003 |
| Our DFT code | r2scan+rvv10 | 500 | Rb4Xe4F12 | 23.735 | 15 | −44459.44984 | 1.6553 3.1778 | −0.658 | 0.0009 |
| Our DFT code | r2scan+rvv10 | 500 | Rb4Xe4F12 | 22.458 | 15 | −44459.78067 | 2.1686 3.5730 | −0.718 | 0.0009 |
| Our DFT code | r2scan+rvv10 | 500 | Rb4Xe4F12 | 23.255 | 15 | −44459.55752 | 1.9058 3.2796 | −0.820 | 0.0001 |
| Our DFT code | r2scan+rvv10 | 500 | Rb4Xe4F12 | 23.186 | 15 | −44459.55794 | 1.9356 3.2971 | −0.781 | 0.0007 |
| Our DFT code | r2scan+rvv10 | 500 | Rb4Xe4F12 | 23.460 | 15 | −44459.50161 | 1.8041 3.2301 | −0.757 | 0.0020 |
| Our DFT code | r2scan+rvv10 | 500 | Rb4Xe4F12 | 23.424 | 15 | −44459.50172 | 1.8202 3.2388 | −0.740 | 0.0020 |
